# The linear electro-optic effect: KRb3Ca6Au2F18, polymorph F1

The nominal charges in KRb3Ca6Au2F18 are K +1, Rb +1, Ca +2, Au +1 and F -1.

## Ordering F1-1 (P2_1)

It stands for 82% of the polymorph at 300 K. Its modes are its own, so what follows isn't averaged with other orderings.

The modes are from r²SCAN+rVV10, and the response to a field from r²SCAN, in our DFT code.

A field changes the inverse of ε∞ by r times the field, which is the linear electro-optic effect. In a field too fast for the crystal to change its shape, r has two parts. The electrons' is −4d/n⁴ along a principal axis, from the second-harmonic tensor d that was calculated with the piezoelectricity. In pm/V, with the light's pairs xx, yy, zz, yz, xz and xy as rows and the field along x, y and z as columns, it is:

```
0.000  0.055  0.000
0.000  0.014  0.000
0.000  0.154  0.000
0.045  0.000  0.156
0.000  0.041  0.000
0.060  0.000  0.042
```

The ions' part comes from modes that both carry a dipole p and have a Raman tensor R. A field E moves the mode by p·E/ω², which changes ε∞ by 4πR/V times that. The dipoles and tensors are those calculated for the infrared and Raman spectra. Each mode gives the following to r₂₂, the largest entry of the whole, and to its own largest entry, in pm/V:

| cm⁻¹ | Symmetry | Size of p (e/√amu) | Size of R (Å²/√amu) | To r₂₂ | Its largest |
| --- | --- | --- | --- | --- | --- |
| 17.0 | A | 0.0159 | 0.139 | 0.0113 | 0.3986 |
| 24.4 | B | 0.0302 | 0.064 | 0.0000 | 0.0914 |
| 26.6 | A | 0.0516 | 0.084 | 0.3331 | 0.3331 |
| 29.1 | A | 0.0343 | 0.120 | -0.1326 | 0.2773 |
| 31.8 | A | 0.0101 | 0.178 | 0.0009 | 0.0935 |
| 37.7 | B | 0.0249 | 0.038 | 0.0000 | 0.0192 |
| 37.8 | A | 0.0147 | 0.215 | 0.0238 | 0.0984 |
| 40.9 | B | 0.0341 | 0.070 | 0.0000 | 0.0535 |
| 41.9 | A | 0.0021 | 0.092 | -0.0058 | 0.0058 |
| 44.8 | A | 0.0091 | 0.160 | -0.0089 | 0.0339 |
| 46.0 | B | 0.0428 | 0.068 | 0.0000 | 0.0468 |
| 47.3 | B | 0.0441 | 0.183 | 0.0000 | 0.1439 |
| 49.9 | B | 0.0408 | 0.140 | 0.0000 | 0.0949 |
| 50.0 | A | 0.0117 | 0.241 | -0.0342 | 0.0524 |
| 53.4 | B | 0.0406 | 0.011 | 0.0000 | 0.0065 |
| 55.3 | A | 0.0842 | 0.100 | 0.0730 | 0.1096 |
| 56.0 | B | 0.0428 | 0.029 | 0.0000 | 0.0120 |
| 58.6 | A | 0.1142 | 0.177 | 0.2809 | 0.2809 |
| 61.8 | B | 0.0990 | 0.047 | 0.0000 | 0.0448 |
| 65.3 | A | 0.1584 | 0.171 | 0.1526 | 0.3458 |
| 65.6 | B | 0.1240 | 0.097 | 0.0000 | 0.1255 |
| 71.9 | B | 0.0644 | 0.089 | 0.0000 | 0.0494 |
| 72.8 | A | 0.2276 | 0.070 | -0.0022 | 0.1857 |
| 76.3 | B | 0.0504 | 0.030 | 0.0000 | 0.0077 |
| 77.4 | B | 0.0475 | 0.048 | 0.0000 | 0.0173 |
| 77.4 | A | 0.0072 | 0.055 | -0.0023 | 0.0024 |
| 80.1 | A | 0.0107 | 0.023 | -0.0008 | 0.0014 |
| 84.5 | A | 0.1197 | 0.092 | -0.0091 | 0.0747 |
| 84.7 | B | 0.1230 | 0.015 | 0.0000 | 0.0078 |
| 86.7 | A | 0.0293 | 0.043 | 0.0046 | 0.0073 |
| 88.4 | B | 0.1250 | 0.055 | 0.0000 | 0.0387 |
| 88.7 | B | 0.0798 | 0.140 | 0.0000 | 0.0605 |
| 88.9 | A | 0.1714 | 0.018 | -0.0138 | 0.0167 |
| 92.6 | B | 0.2172 | 0.047 | 0.0000 | 0.0478 |
| 93.8 | A | 0.0566 | 0.085 | -0.0118 | 0.0244 |
| 95.1 | A | 0.0451 | 0.027 | 0.0008 | 0.0057 |
| 99.3 | B | 0.2175 | 0.162 | 0.0000 | 0.1607 |
| 99.6 | A | 0.0944 | 0.095 | 0.0175 | 0.0272 |
| 104.2 | B | 0.1344 | 0.102 | 0.0000 | 0.0520 |
| 105.4 | A | 0.1339 | 0.046 | -0.0139 | 0.0235 |
| 106.2 | B | 0.0430 | 0.063 | 0.0000 | 0.0093 |
| 106.2 | A | 0.0364 | 0.175 | 0.0155 | 0.0213 |
| 111.0 | B | 0.1546 | 0.067 | 0.0000 | 0.0352 |
| 111.4 | A | 0.0447 | 0.158 | 0.0169 | 0.0173 |
| 113.0 | B | 0.2535 | 0.100 | 0.0000 | 0.0649 |
| 116.4 | A | 0.0436 | 0.283 | -0.0106 | 0.0492 |
| 116.5 | B | 0.0116 | 0.086 | 0.0000 | 0.0027 |
| 118.8 | B | 0.0845 | 0.145 | 0.0000 | 0.0392 |
| 123.9 | A | 0.0829 | 0.144 | -0.0024 | 0.0411 |
| 124.0 | B | 0.0503 | 0.236 | 0.0000 | 0.0210 |
| 125.1 | B | 0.0482 | 0.175 | 0.0000 | 0.0201 |
| 126.5 | A | 0.0513 | 0.335 | 0.0157 | 0.0562 |
| 127.7 | A | 0.1639 | 0.099 | -0.0620 | 0.0620 |
| 129.5 | A | 0.1823 | 0.225 | 0.0253 | 0.1488 |
| 133.8 | B | 0.0692 | 0.045 | 0.0000 | 0.0069 |
| 138.7 | B | 0.0745 | 0.019 | 0.0000 | 0.0033 |
| 142.9 | A | 0.0039 | 0.093 | -0.0003 | 0.0007 |
| 144.9 | B | 0.1350 | 0.073 | 0.0000 | 0.0187 |
| 145.0 | A | 0.2215 | 0.140 | -0.0899 | 0.0899 |
| 149.9 | A | 0.1098 | 0.084 | 0.0136 | 0.0149 |
| 151.4 | B | 0.0831 | 0.127 | 0.0000 | 0.0175 |
| 154.5 | A | 0.2208 | 0.133 | 0.0405 | 0.0562 |
| 155.3 | B | 0.3880 | 0.132 | 0.0000 | 0.0921 |
| 160.5 | A | 0.1694 | 0.133 | 0.0103 | 0.0428 |
| 160.8 | B | 0.2092 | 0.029 | 0.0000 | 0.0096 |
| 162.0 | B | 0.2135 | 0.206 | 0.0000 | 0.0720 |
| 163.8 | A | 0.2021 | 0.269 | 0.0524 | 0.0894 |
| 164.7 | B | 0.0796 | 0.130 | 0.0000 | 0.0125 |
| 165.1 | A | 0.0815 | 0.129 | -0.0230 | 0.0230 |
| 171.1 | B | 0.0418 | 0.092 | 0.0000 | 0.0059 |
| 175.4 | A | 0.0697 | 0.181 | -0.0128 | 0.0148 |
| 178.2 | B | 0.0890 | 0.096 | 0.0000 | 0.0084 |
| 179.1 | A | 0.0557 | 0.192 | 0.0056 | 0.0161 |
| 180.2 | A | 0.0209 | 0.205 | 0.0011 | 0.0062 |
| 181.6 | B | 0.1469 | 0.073 | 0.0000 | 0.0108 |
| 184.1 | A | 0.1078 | 0.238 | 0.0020 | 0.0276 |
| 184.4 | B | 0.1016 | 0.068 | 0.0000 | 0.0086 |
| 188.0 | B | 0.5034 | 0.124 | 0.0000 | 0.0462 |
| 188.4 | A | 0.1287 | 0.157 | -0.0051 | 0.0264 |
| 190.0 | A | 0.4634 | 0.342 | 0.0303 | 0.2652 |
| 197.1 | B | 0.2208 | 0.015 | 0.0000 | 0.0032 |
| 198.1 | A | 0.2029 | 0.180 | 0.0282 | 0.0434 |
| 198.9 | B | 0.3384 | 0.071 | 0.0000 | 0.0273 |
| 198.9 | A | 0.1529 | 0.258 | 0.0111 | 0.0410 |
| 200.0 | B | 0.4130 | 0.213 | 0.0000 | 0.0681 |
| 205.2 | A | 0.0257 | 0.164 | 0.0004 | 0.0048 |
| 207.7 | B | 0.2713 | 0.091 | 0.0000 | 0.0184 |
| 208.6 | B | 0.1584 | 0.062 | 0.0000 | 0.0078 |
| 210.4 | A | 0.1969 | 0.241 | 0.0167 | 0.0651 |
| 212.7 | A | 0.2039 | 0.138 | 0.0118 | 0.0335 |
| 215.8 | B | 0.1521 | 0.162 | 0.0000 | 0.0199 |
| 218.6 | B | 0.3397 | 0.198 | 0.0000 | 0.0510 |
| 222.2 | A | 0.1299 | 0.204 | 0.0118 | 0.0212 |
| 224.4 | A | 0.4181 | 0.146 | 0.0295 | 0.0464 |
| 225.0 | B | 0.5635 | 0.179 | 0.0000 | 0.0758 |
| 232.6 | B | 0.3597 | 0.043 | 0.0000 | 0.0119 |
| 234.8 | A | 0.3311 | 0.287 | 0.0966 | 0.0966 |
| 237.1 | A | 0.5811 | 0.142 | -0.0040 | 0.0848 |
| 242.2 | B | 0.4145 | 0.340 | 0.0000 | 0.0905 |
| 242.4 | A | 0.3915 | 0.155 | 0.0603 | 0.0603 |
| 247.9 | A | 0.4156 | 0.352 | 0.1396 | 0.1396 |
| 250.0 | B | 0.1571 | 0.043 | 0.0000 | 0.0042 |
| 250.9 | B | 0.3068 | 0.124 | 0.0000 | 0.0200 |
| 251.0 | A | 0.0169 | 0.094 | -0.0002 | 0.0010 |
| 253.9 | B | 0.4978 | 0.141 | 0.0000 | 0.0385 |
| 255.1 | A | 0.1847 | 0.136 | -0.0221 | 0.0221 |
| 257.7 | B | 0.1721 | 0.251 | 0.0000 | 0.0240 |
| 262.4 | B | 0.4117 | 0.058 | 0.0000 | 0.0155 |
| 263.2 | A | 0.0522 | 0.231 | -0.0009 | 0.0084 |
| 266.7 | B | 0.9397 | 0.153 | 0.0000 | 0.0819 |
| 267.0 | A | 0.0199 | 0.440 | -0.0040 | 0.0054 |
| 270.8 | B | 0.1751 | 0.192 | 0.0000 | 0.0175 |
| 272.0 | A | 0.3362 | 0.234 | 0.0545 | 0.0545 |
| 273.6 | A | 0.1086 | 0.032 | -0.0003 | 0.0026 |
| 273.7 | B | 0.1711 | 0.371 | 0.0000 | 0.0360 |
| 274.4 | B | 0.2347 | 0.042 | 0.0000 | 0.0041 |
| 274.7 | A | 0.0345 | 0.194 | -0.0033 | 0.0033 |
| 279.7 | B | 0.3204 | 0.126 | 0.0000 | 0.0163 |
| 280.3 | A | 0.0099 | 0.323 | 0.0023 | 0.0023 |
| 281.1 | B | 0.2309 | 0.251 | 0.0000 | 0.0204 |
| 282.0 | A | 0.2258 | 0.253 | 0.0112 | 0.0440 |
| 284.5 | B | 0.1997 | 0.064 | 0.0000 | 0.0050 |
| 286.5 | A | 0.2178 | 0.167 | 0.0010 | 0.0158 |
| 293.5 | A | 0.3457 | 0.348 | -0.0562 | 0.0562 |
| 294.6 | B | 0.6580 | 0.102 | 0.0000 | 0.0249 |
| 298.3 | A | 0.1214 | 0.470 | -0.0074 | 0.0363 |
| 299.7 | A | 0.1823 | 0.415 | 0.0118 | 0.0336 |
| 300.7 | B | 0.2566 | 0.081 | 0.0000 | 0.0070 |
| 303.7 | B | 0.1594 | 0.196 | 0.0000 | 0.0137 |
| 304.5 | A | 0.3179 | 0.142 | -0.0083 | 0.0197 |
| 306.5 | A | 0.2442 | 0.239 | 0.0259 | 0.0259 |
| 308.0 | B | 0.9184 | 0.032 | 0.0000 | 0.0110 |
| 312.6 | B | 0.4449 | 0.134 | 0.0000 | 0.0215 |
| 313.4 | A | 0.0217 | 0.187 | 0.0002 | 0.0015 |
| 320.0 | B | 0.2759 | 0.206 | 0.0000 | 0.0189 |
| 322.2 | B | 1.1262 | 0.146 | 0.0000 | 0.0623 |
| 322.7 | A | 0.0546 | 0.212 | 0.0032 | 0.0040 |
| 325.5 | A | 0.3762 | 0.811 | -0.1449 | 0.1449 |
| 326.4 | A | 0.0388 | 0.075 | 0.0006 | 0.0011 |
| 327.0 | B | 0.3195 | 0.049 | 0.0000 | 0.0053 |
| 329.1 | B | 0.2234 | 0.216 | 0.0000 | 0.0165 |
| 332.8 | A | 0.1387 | 0.147 | 0.0034 | 0.0072 |
| 332.8 | B | 0.6392 | 0.126 | 0.0000 | 0.0255 |
| 334.4 | B | 0.2745 | 0.153 | 0.0000 | 0.0167 |
| 336.2 | A | 0.1463 | 0.287 | 0.0191 | 0.0191 |
| 341.7 | A | 0.0390 | 0.085 | 0.0005 | 0.0017 |
| 342.3 | B | 0.3171 | 0.683 | 0.0000 | 0.0723 |
| 351.5 | A | 0.4116 | 0.201 | 0.0321 | 0.0321 |
| 354.0 | B | 0.1020 | 0.175 | 0.0000 | 0.0052 |
| 354.9 | A | 0.5961 | 0.340 | 0.0959 | 0.0959 |
| 356.3 | A | 0.9713 | 0.200 | -0.0978 | 0.0978 |
| 359.0 | B | 0.3846 | 0.161 | 0.0000 | 0.0142 |
| 361.4 | B | 0.1733 | 0.213 | 0.0000 | 0.0110 |
| 361.5 | A | 0.1016 | 0.276 | 0.0029 | 0.0088 |
| 365.6 | A | 0.2373 | 0.349 | 0.0340 | 0.0340 |
| 370.4 | B | 0.4340 | 0.063 | 0.0000 | 0.0081 |
| 372.6 | B | 0.3978 | 0.288 | 0.0000 | 0.0370 |
| 377.2 | A | 0.1617 | 0.241 | -0.0130 | 0.0130 |
| 385.8 | B | 0.1808 | 0.099 | 0.0000 | 0.0050 |
| 396.2 | B | 0.1951 | 0.135 | 0.0000 | 0.0076 |
| 397.7 | A | 0.1035 | 0.049 | -0.0010 | 0.0015 |
| 401.2 | B | 0.5655 | 0.088 | 0.0000 | 0.0139 |
| 401.6 | A | 0.1650 | 0.192 | 0.0050 | 0.0099 |
| 411.6 | A | 0.4762 | 0.257 | 0.0400 | 0.0400 |
| 423.9 | A | 0.0934 | 0.317 | -0.0068 | 0.0068 |
| 428.3 | B | 0.3104 | 0.169 | 0.0000 | 0.0129 |
| 434.2 | A | 0.0440 | 0.082 | 0.0009 | 0.0009 |
| 436.3 | B | 0.5487 | 0.055 | 0.0000 | 0.0057 |
| 446.4 | B | 0.2027 | 0.053 | 0.0000 | 0.0022 |
| 458.8 | A | 0.1777 | 0.383 | -0.0113 | 0.0157 |
| 459.6 | B | 0.1368 | 0.109 | 0.0000 | 0.0027 |
| 491.9 | B | 0.0849 | 0.784 | 0.0000 | 0.0109 |
| 492.2 | A | 0.0385 | 2.534 | -0.0223 | 0.0223 |
| 508.3 | A | 0.1986 | 0.458 | -0.0227 | 0.0227 |
| 511.5 | B | 0.0659 | 0.116 | 0.0000 | 0.0011 |
| 526.0 | A | 0.5911 | 0.216 | 0.0293 | 0.0293 |
| 539.9 | B | 0.3322 | 0.074 | 0.0000 | 0.0025 |

Together with the electrons' part, the tensor at zero strain is:

```
0.000  0.047  0.000
0.000  1.054  0.000
0.000  0.192  0.000
0.057  0.000  0.251
0.000  0.153  0.000
0.233  0.000  0.060
```

So r₂₂ is 0.014 from the electrons plus 1.039 from the ions, or 1.054 pm/V. The estimate for d gives an error under 0.001, an error of 0.0166 Å² in each atom's Raman slopes 0.023, the tests of the frequencies 0.003 and the error of ε∞ 0.000, which is 0.023 in quadrature. A slow field also strains the crystal, which adds a part that isn't included. The light's frequency is taken as zero.

The error bars are numerical, and rounded up. They leave out the functional's own error, which is usually the larger, and all effects of temperature.

## Ordering F1-10 (P1)

It stands for 13% of the polymorph at 300 K. Its modes are its own, so what follows isn't averaged with other orderings.

The modes are from r²SCAN+rVV10, and the response to a field from r²SCAN, in our DFT code.

A field changes the inverse of ε∞ by r times the field, which is the linear electro-optic effect. In a field too fast for the crystal to change its shape, r has two parts. The electrons' is −4d/n⁴ along a principal axis, from the second-harmonic tensor d that was calculated with the piezoelectricity. In pm/V, with the light's pairs xx, yy, zz, yz, xz and xy as rows and the field along x, y and z as columns, it is:

```
-0.002  -0.017   0.060
 0.004  -0.041   0.161
-0.015   0.026   0.051
-0.054   0.163   0.026
 0.065  -0.051  -0.014
-0.018   0.003  -0.050
```

The ions' part comes from modes that both carry a dipole p and have a Raman tensor R. A field E moves the mode by p·E/ω², which changes ε∞ by 4πR/V times that. The dipoles and tensors are those calculated for the infrared and Raman spectra. Each mode gives the following to r₁₂, the largest entry of the whole, and to its own largest entry, in pm/V:

| cm⁻¹ | Symmetry | Size of p (e/√amu) | Size of R (Å²/√amu) | To r₁₂ | Its largest |
| --- | --- | --- | --- | --- | --- |
| 10.7 | A | 0.0406 | 0.143 | 2.1752 | 2.1752 |
| 22.1 | A | 0.0288 | 0.076 | -0.1041 | 0.1672 |
| 25.9 | A | 0.0113 | 0.137 | -0.0203 | 0.1005 |
| 28.7 | A | 0.0681 | 0.044 | -0.0065 | 0.1526 |
| 31.7 | A | 0.0044 | 0.191 | 0.0071 | 0.0410 |
| 37.4 | A | 0.0305 | 0.192 | 0.0178 | 0.1457 |
| 38.4 | A | 0.0167 | 0.047 | -0.0157 | 0.0157 |
| 39.9 | A | 0.0305 | 0.074 | 0.0258 | 0.0460 |
| 41.3 | A | 0.0174 | 0.099 | -0.0007 | 0.0341 |
| 43.3 | A | 0.0357 | 0.125 | 0.0090 | 0.0841 |
| 45.3 | A | 0.0295 | 0.127 | -0.0685 | 0.0685 |
| 46.8 | A | 0.0392 | 0.103 | -0.0124 | 0.0529 |
| 47.9 | A | 0.0431 | 0.124 | -0.0512 | 0.0805 |
| 51.0 | A | 0.0461 | 0.210 | 0.0867 | 0.1239 |
| 52.7 | A | 0.0281 | 0.029 | -0.0057 | 0.0131 |
| 55.8 | A | 0.0728 | 0.078 | 0.0086 | 0.0605 |
| 56.5 | A | 0.0465 | 0.086 | -0.0111 | 0.0314 |
| 58.4 | A | 0.0608 | 0.127 | -0.0121 | 0.0967 |
| 63.9 | A | 0.2005 | 0.130 | 0.0552 | 0.1719 |
| 65.4 | A | 0.1218 | 0.086 | 0.0263 | 0.0688 |
| 67.6 | A | 0.1385 | 0.107 | -0.0198 | 0.0790 |
| 70.0 | A | 0.1256 | 0.095 | 0.0084 | 0.1153 |
| 72.7 | A | 0.0466 | 0.113 | 0.0033 | 0.0264 |
| 73.6 | A | 0.1941 | 0.045 | -0.0113 | 0.0521 |
| 75.7 | A | 0.1464 | 0.095 | -0.0523 | 0.0880 |
| 77.0 | A | 0.0646 | 0.036 | 0.0003 | 0.0149 |
| 80.7 | A | 0.0329 | 0.125 | 0.0101 | 0.0169 |
| 81.3 | A | 0.1065 | 0.058 | 0.0004 | 0.0329 |
| 85.2 | A | 0.1018 | 0.070 | -0.0191 | 0.0282 |
| 86.6 | A | 0.0468 | 0.090 | -0.0014 | 0.0145 |
| 87.4 | A | 0.1395 | 0.070 | -0.0319 | 0.0356 |
| 88.4 | A | 0.1546 | 0.050 | 0.0120 | 0.0287 |
| 89.3 | A | 0.1395 | 0.131 | 0.0328 | 0.0897 |
| 93.8 | A | 0.1372 | 0.116 | -0.0412 | 0.0573 |
| 94.6 | A | 0.0898 | 0.084 | -0.0256 | 0.0377 |
| 97.0 | A | 0.1248 | 0.068 | -0.0264 | 0.0264 |
| 99.1 | A | 0.1326 | 0.112 | 0.0237 | 0.0487 |
| 101.1 | A | 0.1560 | 0.071 | -0.0268 | 0.0295 |
| 101.4 | A | 0.0690 | 0.060 | -0.0021 | 0.0100 |
| 104.7 | A | 0.0417 | 0.157 | 0.0161 | 0.0194 |
| 106.0 | A | 0.0907 | 0.137 | -0.0383 | 0.0383 |
| 107.4 | A | 0.0563 | 0.116 | 0.0124 | 0.0127 |
| 110.6 | A | 0.1139 | 0.121 | -0.0190 | 0.0366 |
| 111.3 | A | 0.0097 | 0.122 | 0.0000 | 0.0027 |
| 113.1 | A | 0.0507 | 0.126 | -0.0066 | 0.0156 |
| 115.0 | A | 0.0582 | 0.083 | 0.0092 | 0.0093 |
| 118.8 | A | 0.1473 | 0.153 | -0.0648 | 0.0648 |
| 120.6 | A | 0.1357 | 0.163 | -0.0119 | 0.0560 |
| 122.6 | A | 0.2038 | 0.180 | 0.0481 | 0.0530 |
| 123.9 | A | 0.0561 | 0.192 | 0.0329 | 0.0329 |
| 125.4 | A | 0.0682 | 0.130 | 0.0053 | 0.0180 |
| 126.8 | A | 0.1117 | 0.310 | -0.0277 | 0.1092 |
| 128.8 | A | 0.0948 | 0.162 | -0.0139 | 0.0248 |
| 131.9 | A | 0.0569 | 0.145 | -0.0012 | 0.0245 |
| 134.2 | A | 0.1452 | 0.208 | 0.0646 | 0.0646 |
| 140.2 | A | 0.2191 | 0.174 | 0.0720 | 0.0720 |
| 142.5 | A | 0.0146 | 0.147 | 0.0036 | 0.0036 |
| 144.8 | A | 0.1854 | 0.117 | 0.0116 | 0.0270 |
| 146.0 | A | 0.1576 | 0.093 | 0.0088 | 0.0201 |
| 150.3 | A | 0.0143 | 0.138 | -0.0002 | 0.0026 |
| 152.3 | A | 0.0479 | 0.134 | 0.0027 | 0.0068 |
| 154.3 | A | 0.1580 | 0.112 | 0.0188 | 0.0295 |
| 155.8 | A | 0.2813 | 0.123 | 0.0063 | 0.0546 |
| 157.8 | A | 0.3960 | 0.071 | -0.0175 | 0.0358 |
| 161.7 | A | 0.0719 | 0.166 | -0.0095 | 0.0183 |
| 163.1 | A | 0.1368 | 0.184 | -0.0254 | 0.0295 |
| 165.1 | A | 0.1217 | 0.152 | -0.0044 | 0.0228 |
| 165.6 | A | 0.1671 | 0.221 | 0.0180 | 0.0338 |
| 166.5 | A | 0.1166 | 0.192 | 0.0003 | 0.0282 |
| 169.2 | A | 0.0645 | 0.227 | -0.0017 | 0.0203 |
| 171.4 | A | 0.1885 | 0.160 | 0.0071 | 0.0405 |
| 173.7 | A | 0.1401 | 0.188 | 0.0136 | 0.0249 |
| 177.6 | A | 0.1540 | 0.165 | -0.0037 | 0.0242 |
| 179.0 | A | 0.0570 | 0.085 | 0.0015 | 0.0036 |
| 180.6 | A | 0.0897 | 0.158 | 0.0078 | 0.0089 |
| 182.2 | A | 0.1948 | 0.153 | 0.0030 | 0.0286 |
| 183.6 | A | 0.2009 | 0.142 | -0.0122 | 0.0185 |
| 185.8 | A | 0.3134 | 0.149 | 0.0030 | 0.0332 |
| 187.0 | A | 0.4139 | 0.144 | -0.0411 | 0.0411 |
| 190.3 | A | 0.4810 | 0.298 | 0.0072 | 0.2365 |
| 191.7 | A | 0.2657 | 0.202 | 0.0028 | 0.0475 |
| 194.0 | A | 0.0716 | 0.168 | 0.0023 | 0.0065 |
| 197.7 | A | 0.0734 | 0.095 | 0.0018 | 0.0041 |
| 199.6 | A | 0.3767 | 0.175 | -0.0266 | 0.0416 |
| 200.8 | A | 0.3081 | 0.191 | -0.0003 | 0.0532 |
| 205.6 | A | 0.0320 | 0.152 | -0.0036 | 0.0040 |
| 208.8 | A | 0.2331 | 0.046 | 0.0077 | 0.0077 |
| 210.2 | A | 0.1645 | 0.093 | 0.0012 | 0.0115 |
| 212.7 | A | 0.0317 | 0.250 | -0.0003 | 0.0090 |
| 213.4 | A | 0.2132 | 0.130 | -0.0002 | 0.0247 |
| 218.1 | A | 0.3399 | 0.093 | 0.0053 | 0.0253 |
| 219.0 | A | 0.2074 | 0.210 | 0.0008 | 0.0271 |
| 221.6 | A | 0.2177 | 0.225 | -0.0002 | 0.0511 |
| 224.2 | A | 0.3709 | 0.153 | -0.0182 | 0.0284 |
| 225.7 | A | 0.3980 | 0.116 | 0.0216 | 0.0216 |
| 231.9 | A | 0.4881 | 0.118 | 0.0052 | 0.0403 |
| 236.3 | A | 0.2575 | 0.261 | -0.0060 | 0.0513 |
| 239.9 | A | 0.6247 | 0.216 | 0.0003 | 0.0806 |
| 241.6 | A | 0.5001 | 0.223 | 0.0029 | 0.0606 |
| 243.3 | A | 0.2525 | 0.222 | 0.0026 | 0.0240 |
| 245.2 | A | 0.2843 | 0.191 | -0.0016 | 0.0250 |
| 248.8 | A | 0.3391 | 0.202 | 0.0037 | 0.0373 |
| 249.4 | A | 0.3731 | 0.262 | -0.0054 | 0.0800 |
| 250.0 | A | 0.1981 | 0.103 | 0.0054 | 0.0116 |
| 255.1 | A | 0.3650 | 0.145 | -0.0038 | 0.0500 |
| 255.8 | A | 0.1750 | 0.198 | -0.0016 | 0.0205 |
| 259.0 | A | 0.3148 | 0.256 | -0.0020 | 0.0315 |
| 259.4 | A | 0.4925 | 0.067 | -0.0061 | 0.0140 |
| 261.9 | A | 0.1732 | 0.234 | -0.0060 | 0.0245 |
| 265.2 | A | 0.3094 | 0.311 | 0.0100 | 0.0342 |
| 266.7 | A | 0.7796 | 0.219 | 0.0010 | 0.0871 |
| 269.3 | A | 0.2280 | 0.245 | -0.0034 | 0.0192 |
| 270.9 | A | 0.4068 | 0.316 | 0.0003 | 0.0449 |
| 271.7 | A | 0.0488 | 0.172 | -0.0003 | 0.0033 |
| 272.7 | A | 0.2881 | 0.095 | -0.0016 | 0.0066 |
| 273.7 | A | 0.1370 | 0.291 | -0.0004 | 0.0187 |
| 274.9 | A | 0.2493 | 0.160 | 0.0077 | 0.0180 |
| 279.8 | A | 0.2148 | 0.301 | -0.0024 | 0.0373 |
| 281.5 | A | 0.0978 | 0.151 | -0.0019 | 0.0043 |
| 283.0 | A | 0.1826 | 0.239 | -0.0008 | 0.0267 |
| 284.7 | A | 0.1965 | 0.177 | -0.0003 | 0.0117 |
| 286.0 | A | 0.2206 | 0.224 | 0.0063 | 0.0316 |
| 288.7 | A | 0.1531 | 0.141 | -0.0078 | 0.0078 |
| 293.6 | A | 0.4714 | 0.278 | 0.0096 | 0.0591 |
| 297.1 | A | 0.6906 | 0.168 | -0.0118 | 0.0290 |
| 298.5 | A | 0.1689 | 0.436 | -0.0007 | 0.0440 |
| 301.3 | A | 0.1524 | 0.328 | 0.0018 | 0.0155 |
| 302.8 | A | 0.1795 | 0.287 | 0.0023 | 0.0137 |
| 304.0 | A | 0.3169 | 0.128 | 0.0035 | 0.0114 |
| 304.5 | A | 0.1215 | 0.140 | -0.0001 | 0.0053 |
| 306.6 | A | 0.6486 | 0.173 | -0.0183 | 0.0388 |
| 309.0 | A | 0.6546 | 0.206 | 0.0096 | 0.0484 |
| 312.0 | A | 0.3739 | 0.161 | -0.0001 | 0.0205 |
| 315.4 | A | 0.4431 | 0.220 | -0.0012 | 0.0281 |
| 319.4 | A | 0.2160 | 0.117 | -0.0021 | 0.0087 |
| 321.6 | A | 0.8064 | 0.156 | 0.0045 | 0.0349 |
| 323.4 | A | 0.4693 | 0.582 | -0.0036 | 0.1098 |
| 324.9 | A | 0.5720 | 0.558 | 0.0000 | 0.1326 |
| 326.7 | A | 0.1617 | 0.130 | 0.0045 | 0.0049 |
| 328.0 | A | 0.1931 | 0.300 | -0.0015 | 0.0236 |
| 329.4 | A | 0.4111 | 0.183 | -0.0013 | 0.0167 |
| 332.9 | A | 0.3414 | 0.203 | -0.0012 | 0.0196 |
| 333.7 | A | 0.6311 | 0.183 | 0.0000 | 0.0294 |
| 334.2 | A | 0.0959 | 0.205 | -0.0006 | 0.0038 |
| 335.4 | A | 0.2199 | 0.282 | -0.0009 | 0.0235 |
| 341.2 | A | 0.2111 | 0.351 | -0.0019 | 0.0200 |
| 342.9 | A | 0.2423 | 0.514 | -0.0001 | 0.0413 |
| 351.2 | A | 0.5172 | 0.209 | 0.0002 | 0.0317 |
| 352.7 | A | 0.5137 | 0.256 | -0.0010 | 0.0538 |
| 354.1 | A | 0.5923 | 0.217 | -0.0011 | 0.0409 |
| 357.2 | A | 0.6687 | 0.293 | -0.0006 | 0.0886 |
| 358.7 | A | 0.3733 | 0.238 | 0.0009 | 0.0154 |
| 361.5 | A | 0.2298 | 0.218 | 0.0006 | 0.0136 |
| 362.4 | A | 0.2471 | 0.192 | 0.0003 | 0.0109 |
| 363.7 | A | 0.3067 | 0.384 | 0.0007 | 0.0480 |
| 369.7 | A | 0.5123 | 0.106 | 0.0004 | 0.0130 |
| 372.3 | A | 0.3125 | 0.291 | 0.0003 | 0.0275 |
| 378.2 | A | 0.1837 | 0.260 | 0.0063 | 0.0137 |
| 384.6 | A | 0.2876 | 0.108 | -0.0022 | 0.0080 |
| 396.2 | A | 0.1404 | 0.122 | -0.0007 | 0.0044 |
| 397.9 | A | 0.2172 | 0.113 | -0.0007 | 0.0071 |
| 398.8 | A | 0.3823 | 0.150 | -0.0154 | 0.0154 |
| 401.7 | A | 0.3799 | 0.192 | 0.0183 | 0.0183 |
| 411.2 | A | 0.4765 | 0.205 | -0.0004 | 0.0253 |
| 423.2 | A | 0.0537 | 0.269 | 0.0025 | 0.0039 |
| 428.4 | A | 0.2419 | 0.187 | -0.0036 | 0.0106 |
| 430.3 | A | 0.3606 | 0.126 | -0.0025 | 0.0127 |
| 436.7 | A | 0.3786 | 0.052 | -0.0020 | 0.0033 |
| 446.1 | A | 0.2920 | 0.051 | 0.0011 | 0.0024 |
| 463.1 | A | 0.1417 | 0.211 | 0.0018 | 0.0050 |
| 475.4 | A | 0.1742 | 0.367 | -0.0049 | 0.0090 |
| 493.3 | A | 0.0673 | 1.813 | 0.0092 | 0.0254 |
| 500.0 | A | 0.0552 | 1.926 | -0.0085 | 0.0221 |
| 513.0 | A | 0.1156 | 0.443 | -0.0001 | 0.0121 |
| 518.8 | A | 0.1400 | 0.185 | 0.0000 | 0.0048 |
| 529.5 | A | 0.6018 | 0.095 | -0.0001 | 0.0107 |
| 544.6 | A | 0.3533 | 0.056 | 0.0017 | 0.0020 |

Together with the electrons' part, the tensor at zero strain is:

```
-1.717   1.972   0.309
 0.366  -0.461   0.272
-0.050   0.132   0.971
-0.295   0.625   0.164
 0.133  -0.047  -0.029
-0.261   0.241  -0.153
```

So r₁₂ is -0.017 from the electrons plus 1.990 from the ions, or 1.972 pm/V. The estimate for d gives an error of 0.047, an error of 0.0212 Å² in each atom's Raman slopes 0.049, the tests of the frequencies 0.048 and the error of ε∞ 0.051, which is 0.098 in quadrature. A slow field also strains the crystal, which adds a part that isn't included. The light's frequency is taken as zero.

The error bars are numerical, and rounded up. They leave out the functional's own error, which is usually the larger, and all effects of temperature.
